# Powder patterns and thermal motion: VBSO3, polymorph S57

DFT here is VASP in r²SCAN+rVV10.

The nominal charges in VBSO3 are V +5, B +3, S -2 and O -2.

Conventional cell of polymorph S57 at 300 K, from DFT's static cell and the learned potential's expansion by zero-point and thermal motion together
| Space group | a (Å) | b | c | α (°) | β | γ |
| --- | --- | --- | --- | --- | --- | --- |
| P-1 | 4.870 | 6.261 | 10.353 | 90.8 | 98.7 | 106.3 |

Its highest X-ray peaks from 2θ = 3.1° to 70°, simulated for a wavelength of 1.5406 Å and lines 0.12° wide, each given by the reflection that adds the most at its top
| h k l | d (Å) | 2θ (°) | Peak's height (highest = 100) |
| --- | --- | --- | --- |
| 0 0 1 | 10.215 | 8.65 | 100 |
| 0 1 −1 | 5.312 | 16.68 | 90 |
| 1 0 1 | 3.968 | 22.39 | 58 |
| 0 1 −3 | 3.040 | 29.36 | 50 |
| 0 2 0 | 2.999 | 29.77 | 47 |
| 1 0 3 | 2.549 | 35.19 | 38 |

Mean square displacements in S57 at 300 K, in the learned potential (Å²)
| B | O | S | V |
| --- | --- | --- | --- |
| 0.0065 | 0.0092 | 0.0184 | 0.0065 |

Limits and warnings
Texture, absorption, anomalous scattering and diffuse scattering are left out.
The peaks' angles have no error bar, since the learned potential's relaxed structure is too far from DFT's for their lines to be compared.
Neutrons are strongly absorbed by natural B, and that absorption is left out.
For these phonons DFT's structure of S57 was relaxed afresh in the learned potential, which changed it by 5.4% in volume and up to 0.34 Å in an atom's place. Only the thermal motion and expansion come from the result, which can differ from the search's structure too.
For S in S57 45% of the rms force isn't harmonic at 600 K, so that element's motion is rough from there.
No separate long-range electric term is added to the phonons, so the splitting of longitudinal from transverse optical modes is missing at Γ and rough near it.
